# A shear to the peak of the stress for S40: Na2Li2TiSiF12

Its self-consistent runs. A gap that is reported also takes in k-points off these meshes
| Program | Functional | Cutoff (eV) | Cell | Å³/atom | k-points | Energy (eV) | Band edges on its mesh (eV) | Pressure (GPa) | Largest force (eV/Å) |
| --- | --- | --- | --- | --- | --- | --- | --- | --- | --- |
| Our DFT code | r2scan+rvv10 | 500 | Na4Li4Ti2Si2F24 | 10.788 | 15 | −32537.02016 | 0.7579 6.0432 | 0.173 | 0.0009 |
| Our DFT code | r2scan+rvv10 | 500 | Na4Li4Ti2Si2F24 | 10.896 | 15 | −32537.01478 | 0.6751 5.9517 | −0.317 | 0.0004 |
| Our DFT code | r2scan+rvv10 | 500 | Na4Li4Ti2Si2F24 | 10.896 | 15 | −32537.01321 | 0.6705 5.9378 | −0.314 | 0.0016 |
| Our DFT code | r2scan+rvv10 | 500 | Na4Li4Ti2Si2F24 | 10.896 | 15 | −32537.01287 | 0.6686 5.9433 | −0.333 | 0.0007 |
| Our DFT code | r2scan+rvv10 | 500 | Na4Li4Ti2Si2F24 | 10.826 | 15 | −32537.02095 | 0.7274 6.0089 | −0.006 | 0.0007 |
| Our DFT code | r2scan+rvv10 | 500 | Na4Li4Ti2Si2F24 | 10.824 | 15 | −32537.02095 | 0.7282 6.0101 | 0.001 | 0.0007 |
| Our DFT code | r2scan+rvv10 | 500 | Na4Li4Ti2Si2F24 | 10.935 | 15 | −32536.93024 | 0.6442 5.9217 | −0.427 | 0.0014 |
| Our DFT code | r2scan+rvv10 | 500 | Na4Li4Ti2Si2F24 | 10.845 | 15 | −32536.93410 | 0.7155 6.0035 | −0.025 | 0.0011 |
| Our DFT code | r2scan+rvv10 | 500 | Na4Li4Ti2Si2F24 | 10.840 | 15 | −32536.93412 | 0.7189 6.0080 | −0.002 | 0.0010 |
| Our DFT code | r2scan+rvv10 | 500 | Na4Li4Ti2Si2F24 | 10.861 | 15 | −32536.65647 | 0.7180 5.9870 | 0.179 | 0.0009 |
| Our DFT code | r2scan+rvv10 | 500 | Na4Li4Ti2Si2F24 | 10.900 | 15 | −32536.65798 | 0.6869 5.9498 | 0.002 | 0.0022 |
| Our DFT code | r2scan+rvv10 | 500 | Na4Li4Ti2Si2F24 | 10.959 | 15 | −32536.20763 | 0.6656 5.8970 | 0.219 | 0.0053 |
| Our DFT code | r2scan+rvv10 | 500 | Na4Li4Ti2Si2F24 | 11.007 | 15 | −32536.21099 | 0.6278 5.8514 | 0.022 | 0.0068 |
| Our DFT code | r2scan+rvv10 | 500 | Na4Li4Ti2Si2F24 | 11.015 | 15 | −32536.21016 | 0.6237 5.8433 | 0.014 | 0.0041 |
| Our DFT code | r2scan+rvv10 | 500 | Na4Li4Ti2Si2F24 | 11.130 | 15 | −32535.64956 | 0.5863 5.7375 | 0.326 | 0.0041 |
| Our DFT code | r2scan+rvv10 | 500 | Na4Li4Ti2Si2F24 | 11.248 | 15 | −32535.66648 | 0.5157 5.6148 | 0.044 | 0.0074 |
| Our DFT code | r2scan+rvv10 | 500 | Na4Li4Ti2Si2F24 | 11.316 | 15 | −32535.66121 | 0.4819 5.5410 | −0.029 | 0.0052 |
| Our DFT code | r2scan+rvv10 | 500 | Na4Li4Ti2Si2F24 | 11.311 | 15 | −32535.65957 | 0.4846 5.5464 | −0.008 | 0.0051 |
| Our DFT code | r2scan+rvv10 | 500 | Na4Li4Ti2Si2F24 | 11.586 | 15 | −32535.25787 | 0.3431 5.2257 | 0.737 | 0.0118 |
| Our DFT code | r2scan+rvv10 | 500 | Na4Li4Ti2Si2F24 | 11.784 | 15 | −32535.30670 | 0.1901 5.0963 | 0.046 | 0.0084 |
| Our DFT code | r2scan+rvv10 | 500 | Na4Li4Ti2Si2F24 | 11.867 | 15 | −32535.29224 | 0.1257 5.0490 | −0.224 | 0.0085 |
| Our DFT code | r2scan+rvv10 | 500 | Na4Li4Ti2Si2F24 | 11.810 | 15 | −32535.31131 | 0.1717 5.0823 | −0.034 | 0.0112 |
| Our DFT code | r2scan+rvv10 | 500 | Na4Li4Ti2Si2F24 | 11.808 | 15 | −32535.31137 | 0.1720 5.0832 | −0.034 | 0.0124 |
| Our DFT code | r2scan+rvv10 | 500 | Na4Li4Ti2Si2F24 | 11.802 | 15 | −32535.31184 | 0.1763 5.0889 | −0.010 | 0.0022 |
| Our DFT code | r2scan+rvv10 | 500 | Na4Li4Ti2Si2F24 | 11.795 | 15 | −32535.31202 | 0.1807 5.0938 | 0.012 | 0.0033 |
| Our DFT code | r2scan+rvv10 | 500 | Na4Li4Ti2Si2F24 | 11.798 | 15 | −32535.31193 | 0.1788 5.0908 | −0.009 | 0.0071 |
| Our DFT code | r2scan+rvv10 | 500 | Na4Li4Ti2Si2F24 | 11.797 | 15 | −32535.31199 | 0.1793 5.0916 | −0.005 | 0.0060 |
| Our DFT code | r2scan+rvv10 | 500 | Na4Li4Ti2Si2F24 | 11.796 | 15 | −32535.31199 | 0.1802 5.0930 | 0.006 | 0.0034 |
| Our DFT code | r2scan+rvv10 | 500 | Na4Li4Ti2Si2F24 | 11.797 | 15 | −32535.31200 | 0.1794 5.0917 | −0.003 | 0.0040 |
| Our DFT code | r2scan+rvv10 | 500 | Na4Li4Ti2Si2F24 | 11.165 | 15 | −32535.93173 | 0.5469 5.6966 | −0.033 | 0.0040 |
| Our DFT code | r2scan+rvv10 | 500 | Na4Li4Ti2Si2F24 | 11.156 | 15 | −32535.93176 | 0.5536 5.7029 | 0.005 | 0.0093 |
| Our DFT code | r2scan+rvv10 | 500 | Na4Li4Ti2Si2F24 | 11.451 | 15 | −32535.39218 | 0.4345 5.3929 | 0.031 | 0.0094 |
| Our DFT code | r2scan+rvv10 | 500 | Na4Li4Ti2Si2F24 | 11.446 | 15 | −32535.39959 | 0.4325 5.3997 | −0.000 | 0.0092 |
